# The study of a defect in HSE06 for S1: CsNa5O3

Its self-consistent runs, the preliminary ones and those for corrections included. Energies and band edges depend on the cutoff and k-points, and different programs and functionals share no zero. A gap that is reported also takes in k-points off these meshes
| Program | Functional | Cutoff (eV) | Cell | Å³/atom | k-points | Energy (eV) | Band edges on its mesh (eV) | Pressure (GPa) | Largest force (eV/Å) |
| --- | --- | --- | --- | --- | --- | --- | --- | --- | --- |
| Our DFT code | r2scan+rvv10 | 500 | Cs2Na10O6 | 15.853 | 10 | −29667.25249 | 4.8984 7.3566 | 0.212 | 0.0148 |
| Our DFT code | r2scan+rvv10 | 500 | Cs2Na10O6 | 15.954 | 10 | −29667.25418 | 4.8467 7.2796 | −0.005 | 0.0017 |
| Our DFT code | r2scan+rvv10 | 500 | Cs2Na10O6 | 15.954 | 25 | −29667.25436 | 4.8465 7.2796 | −0.004 | 0.0018 |
| Our DFT code | r2scan (the frozen core as stored) | 500 | Cs2Na10O6 | 15.954 | 10 | −29677.47274 | 4.8769 7.3682 | 0.700 | 0.0154 |
| Our DFT code | r2scan (the frozen core as stored) | 500 | Cs2Na10O6 | 15.954 | 25 | −29677.47290 | 4.8768 7.3682 | 0.700 | 0.0153 |
| Our DFT code | r2scan (the frozen core as stored) | 500 | Cs2Na10O6 | 15.954 | 25 | −29677.47290 | 4.8768 7.3682 |  |  |
| Our DFT code | hse06 (the frozen core as stored) | 500 | Cs2Na10O6 | 15.954 | 10 | −29625.49582 | 4.1460 7.4707 |  |  |
| Our DFT code | r2scan (the frozen core as stored) | 500 | Cs2Na10O6 | 15.954 | 20 | −29677.47292 | 4.8768 7.3682 | 0.700 | 0.0153 |
| VASP | r2scan | 420 | Cs2Na10O6 | 15.954 | 20 | −145.68978 |  | −0.697 | 0.0803 |
| VASP | r2scan+rvv10 | 420 | Cs2Na10O6 | 15.954 | 20 | −141.25517 |  | −1.417 | 0.0775 |
| Our DFT code | r2scan | 500 | Cs2Na10O6 | 15.954 | 10 | −29677.47086 | 4.8767 7.3681 | 0.704 | 0.0155 |
| Our DFT code | r2scan | 500 | Cs2Na10O6 | 15.954 | 25 | −29677.47102 | 4.8767 7.3681 | 0.704 | 0.0155 |
| Our DFT code | r2scan | 500 | Cs2Na10O6 | 15.954 | 10 | −29677.47086 | 4.8768 7.3681 |  |  |
| Our DFT code | r2scan | 500 | Cs2Na10O6 | 15.954 | 12 | −29677.47099 | 4.8767 7.3681 |  |  |

Its other runs
| Program | Run | Functional | Cutoff or basis | Atoms | k-mesh | Charge | Energy (eV) | Levels round the gap (eV) |
| --- | --- | --- | --- | --- | --- | --- | --- | --- |
| VASP | supercell | pbesol | 300 eV | 90 | one point |  | −345.51000 | 1.678 1.686 4.291 4.467 |
| VASP | supercell | pbesol | 300 eV | 89 | one point | -1 | −340.30311 | 1.548 1.559 4.255 4.355 |
| VASP | supercell | pbesol | 300 eV | 89 | one point | -1 | −340.14947 | 1.593 1.607 4.235 4.332 |
| VASP | supercell | pbesol | 300 eV | 89 | one point | -1 | −340.09660 | 1.558 1.579 4.260 4.336 |
| VASP | supercell | pbesol | 300 eV | 89 | one point | -1 | −340.31823 | 1.683 1.703 4.203 4.381 |
| VASP | supercell | pbesol | 300 eV | 89 | one point | -1 | −340.31703 | 1.677 1.698 4.205 4.380 |
| VASP | supercell | pbesol | 300 eV | 89 | one point | -1 | −340.15077 | 1.598 1.613 4.233 4.336 |
| VASP | supercell | pbesol | 300 eV | 89 | one point | -1 | −340.20845 | 1.944 1.991 4.124 4.425 |
| VASP | supercell | pbesol | 300 eV | 89 | one point | -1 | −340.30940 | 1.684 1.709 4.198 4.377 |
| VASP | supercell | pbesol | 300 eV | 89 | one point | -1 | −339.98779 | 1.966 2.012 4.117 4.425 |
| VASP | supercell | pbesol | 300 eV | 89 | one point | +1 | −343.30327 | 1.401 1.410 1.413 4.290 |
| VASP | supercell | pbesol | 300 eV | 89 | one point | +1 | −343.29311 | 1.403 1.411 1.414 4.287 |
| VASP | supercell | pbesol | 300 eV | 89 | one point |  | −341.88244 | 1.438 1.442 4.276 4.356; 1.484 1.499 1.505 4.280 |
| VASP | supercell | pbesol | 300 eV | 89 | one point |  | −341.88224 | 1.436 1.439 4.273 4.356; 1.484 1.498 1.505 4.279 |
| VASP | supercell | r2scan+rvv10 | 420 eV | 90 | one point |  | −706.25584 | 1.078 1.080 4.193 4.437 |
| VASP | supercell | r2scan+rvv10 | 420 eV | 89 | one point | -1 | −699.33742 | 1.080 1.097 4.121 4.329 |
| VASP | supercell | r2scan+rvv10 | 420 eV | 89 | one point |  | −700.30617 | 0.836 0.849 4.203 4.288; 0.892 0.902 0.921 4.212 |
| VASP | supercell distorted for a carrier | pbesol | 300 eV | 89 | one point | -1 | −340.02426 | 2.151 2.216 4.055 4.441 |
| VASP | supercell distorted for a carrier | pbesol | 300 eV | 89 | one point | -1 | −339.78336 | 2.374 2.499 4.051 4.449 |
| VASP | supercell distorted for a carrier | r2scan+rvv10 | 420 eV | 89 | one point | -1 | −698.82650 | 1.812 1.938 3.988 4.156 |
| VASP | supercell distorted for a carrier | r2scan+rvv10 | 420 eV | 89 | one point | -1 | −699.02235 | 1.575 1.639 3.959 4.399 |
| VASP | supercell | pbesol | 300 eV | 89 | one point | -1 | −340.31812 | 1.666 1.685 4.213 4.375 |
| VASP | supercell | pbesol | 300 eV | 89 | one point | -1 | −340.31776 | 1.678 1.695 4.204 4.381 |
| VASP | supercell | hse06 | 420 eV | 89 | one point | -1 | −390.21295 | 0.407 0.427 4.277 4.492 |
| VASP | supercell | hse06 | 420 eV | 90 | one point |  | −394.95951 | 0.391 0.405 4.413 4.550 |
| VASP | supercell | hse06 | 420 eV | 89 | one point |  | −390.69674 | 0.415 0.447 4.323 4.503; 0.431 0.468 0.783 4.340 |
